# A comparison of methods: Rb9Ca5Sn4H27 (part 1 of 2)

The nominal charges in Rb9Ca5Sn4H27 are Rb +1, Ca +2, Sn +2 and H -1.

VASP's OUTCAR for polymorph S6, relaxed in r2SCAN+D3(BJ)
  FREE ENERGIE OF THE ION-ELECTRON SYSTEM (eV)
  ---------------------------------------------------
  free  energy   TOTEN  =      -413.62351270 eV
  energy  without entropy=     -413.62351270  energy(sigma->0) =     -413.62351270
 Edisp (eV)   -2.56350
  in kB      -1.49464    -1.45558    -1.39483     0.02427    -0.01137    -0.01266
  external pressure =       -1.45 kB  Pullay stress =        0.00 kB
 VOLUME and BASIS-vectors are now :
 -----------------------------------------------------------------------------
  energy-cutoff  :      600.00
  volume of cell :      889.20
      direct lattice vectors                 reciprocal lattice vectors
     5.962217211  0.000296795 -0.000779501     0.167721809  0.055435964  0.013224737
    -2.875741455  8.700728056 -0.000657231    -0.000002365  0.114934068  0.025673909
    -0.085999070 -3.828995058 17.141206756     0.000007627  0.000006928  0.058340536
  length of vectors
     5.962217269  9.163654187 17.563871101     0.177140185  0.117766675  0.058340536

VASP's OUTCAR for polymorph S6, relaxed in r2SCAN+D4
  FREE ENERGIE OF THE ION-ELECTRON SYSTEM (eV)
  ---------------------------------------------------
  free  energy   TOTEN  =      -412.53403095 eV
  energy  without entropy=     -412.53403095  energy(sigma->0) =     -412.53403095
  Edisp (eV):   -1.44021
  in kB      -1.60075    -1.53768    -1.56353     0.00638    -0.01217    -0.02092
  external pressure =       -1.57 kB  Pullay stress =        0.00 kB
 VOLUME and BASIS-vectors are now :
 -----------------------------------------------------------------------------
  energy-cutoff  :      600.00
  volume of cell :      904.75
      direct lattice vectors                 reciprocal lattice vectors
     5.994990572 -0.002903372  0.001574673     0.166829280  0.055279041  0.013041020
    -2.896220326  8.740333491  0.001311238     0.000048733  0.114424442  0.025441707
    -0.077644387 -3.839581319 17.268720579    -0.000015216 -0.000013729  0.057905049
  length of vectors
     5.994991482  9.207688278 17.690594218     0.176232373  0.117218752  0.057905052

VASP's OUTCAR for polymorph S10, relaxed in r2SCAN+D3(BJ)
  FREE ENERGIE OF THE ION-ELECTRON SYSTEM (eV)
  ---------------------------------------------------
  free  energy   TOTEN  =      -413.61810694 eV
  energy  without entropy=     -413.61810694  energy(sigma->0) =     -413.61810694
 Edisp (eV)   -2.55794
  in kB      -1.50854    -1.45068    -1.39030     0.01145    -0.02102     0.01554
  external pressure =       -1.45 kB  Pullay stress =        0.00 kB
 VOLUME and BASIS-vectors are now :
 -----------------------------------------------------------------------------
  energy-cutoff  :      600.00
  volume of cell :      891.46
      direct lattice vectors                 reciprocal lattice vectors
     5.941130357 -0.000614094 -0.000471736     0.168324802  0.053451353  0.014343854
    -2.767277014  8.713533937  0.003568082     0.000013985  0.114757490  0.026742594
    -0.193123663 -4.012689230 17.219303612     0.000004608 -0.000022315  0.058069209
  length of vectors
     5.941130407  9.142401680 17.681724704     0.177189255  0.117832287  0.058069214

VASP's OUTCAR for polymorph S10, relaxed in r2SCAN+D4
  FREE ENERGIE OF THE ION-ELECTRON SYSTEM (eV)
  ---------------------------------------------------
  free  energy   TOTEN  =      -412.53346790 eV
  energy  without entropy=     -412.53346790  energy(sigma->0) =     -412.53346790
  Edisp (eV):   -1.43859
  in kB      -1.67635    -1.56735    -1.51878     0.03454    -0.00536     0.00824
  external pressure =       -1.59 kB  Pullay stress =        0.00 kB
 VOLUME and BASIS-vectors are now :
 -----------------------------------------------------------------------------
  energy-cutoff  :      600.00
  volume of cell :      907.74
      direct lattice vectors                 reciprocal lattice vectors
     5.974784540 -0.007469768 -0.001436178     0.167440244  0.053406187  0.014237706
    -2.793006682  8.754852570  0.006912793     0.000149203  0.114249052  0.026489998
    -0.192363325 -4.024343153 17.357724620     0.000013795 -0.000041081  0.057601866
  length of vectors
     5.974789382  9.189579840 17.819173534     0.176326879  0.117279956  0.057601882

VASP's OUTCAR for polymorph S12, relaxed in r2SCAN+D3(BJ)
  FREE ENERGIE OF THE ION-ELECTRON SYSTEM (eV)
  ---------------------------------------------------
  free  energy   TOTEN  =      -413.59633385 eV
  energy  without entropy=     -413.59633385  energy(sigma->0) =     -413.59633385
 Edisp (eV)   -2.55784
  in kB      -1.66717    -1.58911    -1.52853     0.01775     0.07083    -0.00020
  external pressure =       -1.59 kB  Pullay stress =        0.00 kB
 VOLUME and BASIS-vectors are now :
 -----------------------------------------------------------------------------
  energy-cutoff  :      600.00
  volume of cell :      890.35
      direct lattice vectors                 reciprocal lattice vectors
     5.958490535 -0.000950312 -0.001099088     0.167821240 -0.053781338  0.011264309
     2.808628313  8.764945878  0.003819849     0.000013718  0.114097024 -0.024284932
     0.018565677  3.628798239 17.049063193     0.000010816 -0.000029031  0.058660416
  length of vectors
     5.958490712  9.203949361 17.430980383     0.176587898  0.116652856  0.058660425

VASP's OUTCAR for polymorph S12, relaxed in r2SCAN+D4
  FREE ENERGIE OF THE ION-ELECTRON SYSTEM (eV)
  ---------------------------------------------------
  free  energy   TOTEN  =      -412.51302027 eV
  energy  without entropy=     -412.51302027  energy(sigma->0) =     -412.51302027
  Edisp (eV):   -1.43858
  in kB      -1.80679    -1.73647    -1.71934     0.00845     0.01411     0.00840
  external pressure =       -1.75 kB  Pullay stress =        0.00 kB
 VOLUME and BASIS-vectors are now :
 -----------------------------------------------------------------------------
  energy-cutoff  :      600.00
  volume of cell :      906.93
      direct lattice vectors                 reciprocal lattice vectors
     5.986697466  0.006884901  0.000809879     0.167097321 -0.053757480  0.011123170
     2.833464903  8.808885302  0.007109418    -0.000127364  0.113582155 -0.024094312
     0.028890896  3.650088336 17.206601647    -0.000007812 -0.000044400  0.058126660
  length of vectors
     5.986701480  9.253379608 17.589517326     0.175883786  0.116109681  0.058126678

VASP's OUTCAR for polymorph S12, relaxed in r2SCAN+rVV10
  FREE ENERGIE OF THE ION-ELECTRON SYSTEM (eV)
  ---------------------------------------------------
  free  energy   TOTEN  =      -404.56808357 eV
  energy  without entropy=     -404.56808357  energy(sigma->0) =     -404.56808357
  in kB      -1.87480    -1.83879    -1.74099     0.02357     0.03741    -0.00052
  external pressure =       -1.82 kB  Pullay stress =        0.00 kB
 VOLUME and BASIS-vectors are now :
 -----------------------------------------------------------------------------
  energy-cutoff  :      600.00
  volume of cell :      894.53
      direct lattice vectors                 reciprocal lattice vectors
     5.968525636 -0.008291335 -0.001307110     0.167473025 -0.053947549  0.010969612
     2.826971907  8.782275836  0.031060516     0.000153015  0.113900632 -0.023803093
     0.031015795  3.567432072 17.070786572     0.000012545 -0.000211374  0.058623759
  length of vectors
     5.968531538  9.226109894 17.439589667     0.176289207  0.116361353  0.058624141

VASP's OUTCAR for polymorph F1, relaxed in r2SCAN+D3(BJ)
  FREE ENERGIE OF THE ION-ELECTRON SYSTEM (eV)
  ---------------------------------------------------
  free  energy   TOTEN  =      -413.64391088 eV
  energy  without entropy=     -413.64391088  energy(sigma->0) =     -413.64391088
 Edisp (eV)   -2.55003
  in kB      -1.69927    -1.63909    -1.56924     0.00335    -0.01722    -0.02057
  external pressure =       -1.64 kB  Pullay stress =        0.00 kB
 VOLUME and BASIS-vectors are now :
 -----------------------------------------------------------------------------
  energy-cutoff  :      600.00
  volume of cell :      893.96
      direct lattice vectors                 reciprocal lattice vectors
     5.946914666 -0.000318781 -0.002730004     0.168156208 -0.054016481  0.010197127
     2.805462561  8.733067842 -0.002584145    -0.000005403  0.114501594 -0.025140711
     0.170232298  3.779217089 17.212140688     0.000026670  0.000008623  0.058096369
  length of vectors
     5.946915301  9.172627802 17.622975001     0.176913176  0.117229137  0.058096375

VASP's OUTCAR for polymorph F1, relaxed in r2SCAN+D4
  FREE ENERGIE OF THE ION-ELECTRON SYSTEM (eV)
  ---------------------------------------------------
  free  energy   TOTEN  =      -412.55863021 eV
  energy  without entropy=     -412.55863021  energy(sigma->0) =     -412.55863021
  Edisp (eV):   -1.43502
  in kB      -1.66642    -1.58034    -1.51947     0.00511    -0.03917    -0.01517
  external pressure =       -1.59 kB  Pullay stress =        0.00 kB
 VOLUME and BASIS-vectors are now :
 -----------------------------------------------------------------------------
  energy-cutoff  :      600.00
  volume of cell :      907.86
      direct lattice vectors                 reciprocal lattice vectors
     5.978049479  0.004074894 -0.003121029     0.167320708 -0.053934325  0.010155725
     2.826609877  8.768872054 -0.000706264    -0.000090809  0.114067010 -0.025008292
     0.172831141  3.798014224 17.322751931     0.000030142 -0.000005067  0.057728359
  length of vectors
     5.978051682  9.213188427 17.735064621     0.176091651  0.116776307  0.057728367

VASP's OUTCAR for polymorph S5, relaxed in r2SCAN+D3(BJ)
  FREE ENERGIE OF THE ION-ELECTRON SYSTEM (eV)
  ---------------------------------------------------
  free  energy   TOTEN  =      -413.61425752 eV
  energy  without entropy=     -413.61425752  energy(sigma->0) =     -413.61425752
 Edisp (eV)   -2.55044
  in kB      -1.69893    -1.52107    -1.56809    -0.00544    -0.08937    -0.00899
  external pressure =       -1.60 kB  Pullay stress =        0.00 kB
 VOLUME and BASIS-vectors are now :
 -----------------------------------------------------------------------------
  energy-cutoff  :      600.00
  volume of cell :      892.84
      direct lattice vectors                 reciprocal lattice vectors
     5.969778607 -0.000208140  0.000780858     0.167510612  0.052172043  0.012283141
    -2.719517092  8.730530229  0.004752017     0.000000643  0.114526842  0.025609273
    -0.063089243 -3.830123994 17.128641014    -0.000007637 -0.000034152  0.058374083
  length of vectors
     5.969778662  9.144285312 17.551756979     0.175876669  0.117355155  0.058374094

VASP's OUTCAR for polymorph S5, relaxed in r2SCAN+D4
  FREE ENERGIE OF THE ION-ELECTRON SYSTEM (eV)
  ---------------------------------------------------
  free  energy   TOTEN  =      -412.52903413 eV
  energy  without entropy=     -412.52903413  energy(sigma->0) =     -412.52903413
  Edisp (eV):   -1.43007
  in kB      -1.78463    -1.54996    -1.60106    -0.03441    -0.07798    -0.02330
  external pressure =       -1.65 kB  Pullay stress =        0.00 kB
 VOLUME and BASIS-vectors are now :
 -----------------------------------------------------------------------------
  energy-cutoff  :      600.00
  volume of cell :      909.06
      direct lattice vectors                 reciprocal lattice vectors
     6.003081303 -0.006255980  0.002856682     0.166629637  0.052105248  0.012149981
    -2.743553504  8.773630989  0.000420490     0.000106701  0.114010042  0.025453452
    -0.053599598 -3.854428681 17.264820973    -0.000027574 -0.000011398  0.057918619
  length of vectors
     6.003085243  9.192588685 17.689927546     0.175008614  0.116816862  0.057918627

VASP's OUTCAR for polymorph S5, relaxed in r2SCAN+rVV10
  FREE ENERGIE OF THE ION-ELECTRON SYSTEM (eV)
  ---------------------------------------------------
  free  energy   TOTEN  =      -404.58619524 eV
  energy  without entropy=     -404.58619524  energy(sigma->0) =     -404.58619524
  in kB      -1.63373    -1.71699    -1.57830     0.00740     0.03665     0.01781
  external pressure =       -1.64 kB  Pullay stress =        0.00 kB
 VOLUME and BASIS-vectors are now :
 -----------------------------------------------------------------------------
  energy-cutoff  :      600.00
  volume of cell :      895.61
      direct lattice vectors                 reciprocal lattice vectors
     5.971587902  0.011975756  0.001878599     0.167350740  0.052364680  0.012371249
    -2.737594213  8.749904377 -0.003841800    -0.000237137  0.114224027  0.025638831
    -0.063162315 -3.845382033 17.131048032    -0.000018405  0.000019873  0.058377938
  length of vectors
     5.971600205  9.168165762 17.557441702     0.175787877  0.117066367  0.058377944

VASP's OUTCAR for polymorph S29, relaxed in r2SCAN+D3(BJ)
  FREE ENERGIE OF THE ION-ELECTRON SYSTEM (eV)
  ---------------------------------------------------
  free  energy   TOTEN  =      -413.54184361 eV
  energy  without entropy=     -413.54184361  energy(sigma->0) =     -413.54184361
 Edisp (eV)   -2.52683
  in kB      -1.96801    -1.92008    -1.93423    -0.05338     0.08117     0.01447
  external pressure =       -1.94 kB  Pullay stress =        0.00 kB
 VOLUME and BASIS-vectors are now :
 -----------------------------------------------------------------------------
  energy-cutoff  :      600.00
  volume of cell :      904.60
      direct lattice vectors                 reciprocal lattice vectors
     5.982463842  0.002188156  0.001841470     0.167127851  0.056120837  0.022197013
    -2.918443120  8.690243713  0.002224576    -0.000050584  0.115047512  0.027626942
    -0.907554286 -4.177771087 17.395926802    -0.000017685 -0.000020653  0.057478838
  length of vectors
     5.982464525  9.167205189 17.913561771     0.177690670  0.118318132  0.057478845

VASP's OUTCAR for polymorph S29, relaxed in r2SCAN+D4
  FREE ENERGIE OF THE ION-ELECTRON SYSTEM (eV)
  ---------------------------------------------------
  free  energy   TOTEN  =      -412.47067669 eV
  energy  without entropy=     -412.47067669  energy(sigma->0) =     -412.47067669
  Edisp (eV):   -1.43099
  in kB      -1.47899    -1.41748    -1.47631    -0.01217    -0.00442     0.05149
  external pressure =       -1.46 kB  Pullay stress =        0.00 kB
 VOLUME and BASIS-vectors are now :
 -----------------------------------------------------------------------------
  energy-cutoff  :      600.00
  volume of cell :      916.81
      direct lattice vectors                 reciprocal lattice vectors
     6.011680718  0.003044074 -0.001596417     0.166320406  0.055912377  0.022160775
    -2.931468599  8.717756294  0.005982027    -0.000050775  0.114672502  0.027453060
    -0.922557197 -4.187202294 17.488400887     0.000015200 -0.000034121  0.057173389
  length of vectors
     6.011681701  9.197435443 18.006330565     0.176860881  0.117912917  0.057173402

VASP's OUTCAR for polymorph S4, relaxed in r2SCAN+D3(BJ)
  FREE ENERGIE OF THE ION-ELECTRON SYSTEM (eV)
  ---------------------------------------------------
  free  energy   TOTEN  =      -413.61588408 eV
  energy  without entropy=     -413.61588408  energy(sigma->0) =     -413.61588408
 Edisp (eV)   -2.54542
  in kB      -1.62753    -1.53351    -1.48048    -0.03323     0.00958     0.00943
  external pressure =       -1.55 kB  Pullay stress =        0.00 kB
 VOLUME and BASIS-vectors are now :
 -----------------------------------------------------------------------------
  energy-cutoff  :      600.00
  volume of cell :      894.97
      direct lattice vectors                 reciprocal lattice vectors
     5.965209936  0.000545517 -0.000588661     0.167644835 -0.054342365  0.011870882
     2.830254376  8.732582609  0.006037229    -0.000012982  0.114535436 -0.025411701
     0.019058746  3.812580021 17.184023487     0.000005747 -0.000042101  0.058202923
  length of vectors
     5.965209990  9.179780788 17.601897422     0.176631823  0.117320590  0.058202939

VASP's OUTCAR for polymorph S4, relaxed in r2SCAN+D4
  FREE ENERGIE OF THE ION-ELECTRON SYSTEM (eV)
  ---------------------------------------------------
  free  energy   TOTEN  =      -412.53270528 eV
  energy  without entropy=     -412.53270528  energy(sigma->0) =     -412.53270528
  Edisp (eV):   -1.43077
  in kB      -1.72495    -1.67473    -1.52565    -0.00932     0.04393     0.02092
  external pressure =       -1.64 kB  Pullay stress =        0.00 kB
 VOLUME and BASIS-vectors are now :
 -----------------------------------------------------------------------------
  energy-cutoff  :      600.00
  volume of cell :      909.81
      direct lattice vectors                 reciprocal lattice vectors
     5.999936099  0.004116583  0.000028075     0.166705551 -0.054166293  0.011742905
     2.851952830  8.777209659 -0.000634832    -0.000078067  0.113954970 -0.025175920
     0.023222022  3.817621591 17.279810970    -0.000000274  0.000004275  0.057870059
  length of vectors
     5.999937511  9.228924354 17.696514940     0.175677613  0.116702906  0.057870060

VASP's OUTCAR for polymorph S4, relaxed in r2SCAN+rVV10
  FREE ENERGIE OF THE ION-ELECTRON SYSTEM (eV)
  ---------------------------------------------------
  free  energy   TOTEN  =      -404.58896862 eV
  energy  without entropy=     -404.58896862  energy(sigma->0) =     -404.58896862
  in kB      -1.68502    -1.53379    -1.59431    -0.01532     0.00314    -0.00586
  external pressure =       -1.60 kB  Pullay stress =        0.00 kB
 VOLUME and BASIS-vectors are now :
 -----------------------------------------------------------------------------
  energy-cutoff  :      600.00
  volume of cell :      895.37
      direct lattice vectors                 reciprocal lattice vectors
     5.973661075 -0.012085060  0.000065620     0.167290940 -0.054600621  0.011781497
     2.851153353  8.737828292  0.010077680     0.000231712  0.114398433 -0.025255070
     0.027897826  3.785345720 17.146817588    -0.000000776 -0.000067026  0.058334658
  length of vectors
     5.973673299  9.191236057 17.559697432     0.176369754  0.117153206  0.058334696

VASP's OUTCAR for polymorph S3, relaxed in r2SCAN+D3(BJ)
  FREE ENERGIE OF THE ION-ELECTRON SYSTEM (eV)
  ---------------------------------------------------
  free  energy   TOTEN  =      -413.61987172 eV
  energy  without entropy=     -413.61987172  energy(sigma->0) =     -413.61987172
 Edisp (eV)   -2.55545
  in kB      -1.60928    -1.59573    -1.55081     0.01278    -0.04473    -0.03022
  external pressure =       -1.59 kB  Pullay stress =        0.00 kB
 VOLUME and BASIS-vectors are now :
 -----------------------------------------------------------------------------
  energy-cutoff  :      600.00
  volume of cell :      891.53
      direct lattice vectors                 reciprocal lattice vectors
     5.968806572 -0.000181700  0.000406078     0.167538508  0.054816800  0.012338012
    -2.855780334  8.728334827 -0.000503017     0.000001821  0.114571398  0.024493185
    -0.063249962 -3.658424961 17.112963666    -0.000003976  0.000002067  0.058435659
  length of vectors
     5.968806588  9.183643636 17.499759976     0.176709535  0.117160238  0.058435659

VASP's OUTCAR for polymorph S3, relaxed in r2SCAN+D4
  FREE ENERGIE OF THE ION-ELECTRON SYSTEM (eV)
  ---------------------------------------------------
  free  energy   TOTEN  =      -412.53269286 eV
  energy  without entropy=     -412.53269286  energy(sigma->0) =     -412.53269286
  Edisp (eV):   -1.43598
  in kB      -1.58262    -1.53509    -1.51680     0.02437    -0.01697    -0.03173
  external pressure =       -1.54 kB  Pullay stress =        0.00 kB
 VOLUME and BASIS-vectors are now :
 -----------------------------------------------------------------------------
  energy-cutoff  :      600.00
  volume of cell :      906.47
      direct lattice vectors                 reciprocal lattice vectors
     6.001067515 -0.003167967  0.002396831     0.166661004  0.054650268  0.012180721
    -2.875579847  8.768974765  0.001658228     0.000050507  0.114050386  0.024288240
    -0.056071302 -3.668729391 17.227383635    -0.000023192 -0.000018581  0.058043087
  length of vectors
     6.001068830  9.228427853 17.613786255     0.175814994  0.116607941  0.058043095

VASP's OUTCAR for polymorph S3, relaxed in r2SCAN+rVV10
  FREE ENERGIE OF THE ION-ELECTRON SYSTEM (eV)
  ---------------------------------------------------
  free  energy   TOTEN  =      -404.59675869 eV
  energy  without entropy=     -404.59675869  energy(sigma->0) =     -404.59675869
  in kB      -1.74812    -1.66857    -1.59525     0.04878    -0.00412    -0.01109
  external pressure =       -1.67 kB  Pullay stress =        0.00 kB
 VOLUME and BASIS-vectors are now :
 -----------------------------------------------------------------------------
  energy-cutoff  :      600.00
  volume of cell :      893.54
      direct lattice vectors                 reciprocal lattice vectors
     5.977220011  0.002104045 -0.003054447     0.167288741  0.054841825  0.012113584
    -2.862628469  8.737158882 -0.022802706    -0.000027952  0.114507626  0.024178571
    -0.054596030 -3.614493831 17.117868026     0.000029813  0.000162321  0.058452860
  length of vectors
     5.977221162  9.194188765 17.495398028     0.176464975  0.117032476  0.058453093

VASP's OUTCAR for polymorph S8, relaxed in r2SCAN+D3(BJ)
  FREE ENERGIE OF THE ION-ELECTRON SYSTEM (eV)
  ---------------------------------------------------
  free  energy   TOTEN  =      -413.60767177 eV
  energy  without entropy=     -413.60767177  energy(sigma->0) =     -413.60767177
 Edisp (eV)   -2.55612
  in kB      -1.40693    -1.28301    -1.26957     0.02085    -0.03309     0.00970
  external pressure =       -1.32 kB  Pullay stress =        0.00 kB
 VOLUME and BASIS-vectors are now :
 -----------------------------------------------------------------------------
  energy-cutoff  :      600.00
  volume of cell :      891.14
      direct lattice vectors                 reciprocal lattice vectors
     5.954430660 -0.001315773 -0.000940737     0.167955655  0.052649590  0.011719761
    -2.741411895  8.744705860  0.002598307     0.000029231  0.114356619  0.025069550
    -0.018117460 -3.751885011 17.114523931     0.000009228 -0.000014467  0.058426743
  length of vectors
     5.954430880  9.164345394 17.520955989     0.176404178  0.117072283  0.058426745

VASP's OUTCAR for polymorph S8, relaxed in r2SCAN+D4
  FREE ENERGIE OF THE ION-ELECTRON SYSTEM (eV)
  ---------------------------------------------------
  free  energy   TOTEN  =      -412.52286687 eV
  energy  without entropy=     -412.52286687  energy(sigma->0) =     -412.52286687
  Edisp (eV):   -1.43878
  in kB      -1.66712    -1.58935    -1.54429     0.01252    -0.04635    -0.00418
  external pressure =       -1.60 kB  Pullay stress =        0.00 kB
 VOLUME and BASIS-vectors are now :
 -----------------------------------------------------------------------------
  energy-cutoff  :      600.00
  volume of cell :      906.04
      direct lattice vectors                 reciprocal lattice vectors
     5.983922122 -0.008311302  0.001357391     0.167184902  0.052591413  0.011544437
    -2.765262884  8.789147385  0.006628916     0.000152437  0.113805911  0.024830718
    -0.007196318 -3.759656069 17.231566847    -0.000013228 -0.000047923  0.058022566
  length of vectors
     5.983928048  9.213893559 17.636948760     0.175641459  0.116483360  0.058022588

VASP's OUTCAR for polymorph S8, relaxed in r2SCAN+rVV10
  FREE ENERGIE OF THE ION-ELECTRON SYSTEM (eV)
  ---------------------------------------------------
  free  energy   TOTEN  =      -404.58008426 eV
  energy  without entropy=     -404.58008426  energy(sigma->0) =     -404.58008426
  in kB      -1.52434    -1.46556    -1.42894    -0.00109     0.01621     0.01045
  external pressure =       -1.47 kB  Pullay stress =        0.00 kB
 VOLUME and BASIS-vectors are now :
 -----------------------------------------------------------------------------
  energy-cutoff  :      600.00
  volume of cell :      891.13
      direct lattice vectors                 reciprocal lattice vectors
     5.958879811  0.011959273  0.000609134     0.167709434  0.052893297  0.011614112
    -2.759100764  8.753433862 -0.023312206    -0.000231805  0.114234021  0.024859255
    -0.010549797 -3.717623865 17.083242476    -0.000006296  0.000154001  0.058570406
  length of vectors
     5.958891843  9.178005495 17.483077875     0.176235759  0.116907861  0.058570609

VASP's OUTCAR for polymorph S7, relaxed in r2SCAN+D3(BJ)
  FREE ENERGIE OF THE ION-ELECTRON SYSTEM (eV)
  ---------------------------------------------------
  free  energy   TOTEN  =      -413.59575200 eV
  energy  without entropy=     -413.59575200  energy(sigma->0) =     -413.59575200
 Edisp (eV)   -2.54071
  in kB      -1.61069    -1.53226    -1.49521     0.04521    -0.02871     0.01360
  external pressure =       -1.55 kB  Pullay stress =        0.00 kB
 VOLUME and BASIS-vectors are now :
 -----------------------------------------------------------------------------
  energy-cutoff  :      600.00
  volume of cell :      897.88
      direct lattice vectors                 reciprocal lattice vectors
     5.902477672 -0.002036081 -0.003536103     0.169408466 -0.056645754  0.012731986
     2.930407551  8.763383457 -0.002151054     0.000023655  0.114096833 -0.026211884
     0.028833479  3.987336165 17.356367904     0.000034517  0.000002600  0.057615087
  length of vectors
     5.902479082  9.240356197 17.808514477     0.179081191  0.117069000  0.057615097

VASP's OUTCAR for polymorph S7, relaxed in r2SCAN+D4
  FREE ENERGIE OF THE ION-ELECTRON SYSTEM (eV)
  ---------------------------------------------------
  free  energy   TOTEN  =      -412.51584683 eV
  energy  without entropy=     -412.51584683  energy(sigma->0) =     -412.51584683
  Edisp (eV):   -1.42899
  in kB      -1.45945    -1.33956    -1.40811    -0.04391    -0.01027    -0.00264
  external pressure =       -1.40 kB  Pullay stress =        0.00 kB
 VOLUME and BASIS-vectors are now :
 -----------------------------------------------------------------------------
  energy-cutoff  :      600.00
  volume of cell :      912.61
      direct lattice vectors                 reciprocal lattice vectors
     5.935687902  0.003329312 -0.001214906     0.168506775 -0.056571346  0.012577999
     2.954878696  8.801240504 -0.001515138    -0.000069068  0.113639054 -0.026031496
     0.039502220  4.002362337 17.471986391     0.000011711  0.000005921  0.057233094
  length of vectors
     5.935688960  9.284026325 17.924585718     0.178193873  0.116582495  0.057233096

VASP's OUTCAR for polymorph S7, relaxed in r2SCAN+rVV10
  FREE ENERGIE OF THE ION-ELECTRON SYSTEM (eV)
  ---------------------------------------------------
  free  energy   TOTEN  =      -404.56421614 eV
  energy  without entropy=     -404.56421614  energy(sigma->0) =     -404.56421614
  in kB      -1.68605    -1.55224    -1.55547    -0.06004     0.01435    -0.03640
  external pressure =       -1.60 kB  Pullay stress =        0.00 kB
 VOLUME and BASIS-vectors are now :
 -----------------------------------------------------------------------------
  energy-cutoff  :      600.00
  volume of cell :      900.16
      direct lattice vectors                 reciprocal lattice vectors
     5.910567021 -0.003741097  0.000674908     0.169151149 -0.056729943  0.012694383
     2.943005605  8.773810214 -0.005910017     0.000075117  0.113932655 -0.026301375
     0.041201025  4.005585391 17.351566927    -0.000006554  0.000041013  0.057622231
  length of vectors
     5.910568244  9.254245652 17.807955713     0.178861804  0.116929114  0.057622246

VASP's OUTCAR for polymorph S67, relaxed in r2SCAN+D3(BJ)
  FREE ENERGIE OF THE ION-ELECTRON SYSTEM (eV)
  ---------------------------------------------------
  free  energy   TOTEN  =      -413.52094560 eV
  energy  without entropy=     -413.52094560  energy(sigma->0) =     -413.52094560
 Edisp (eV)   -2.52248
  in kB      -2.54389    -1.43310    -1.57195    -0.02748     0.06069     0.00179
  external pressure =       -1.85 kB  Pullay stress =        0.00 kB
 VOLUME and BASIS-vectors are now :
 -----------------------------------------------------------------------------
  energy-cutoff  :      600.00
  volume of cell :      904.81
      direct lattice vectors                 reciprocal lattice vectors
     6.063031648  0.003457560 -0.004331752     0.164966873 -0.051657177  0.004793561
     2.729275913  8.716017146  0.000986087    -0.000078536  0.114757968 -0.018326244
     0.358833237  2.735111362 17.125585006     0.000041731 -0.000019674  0.058394434
  length of vectors
     6.063034181  9.133340181 17.346332674     0.172932100  0.116212085  0.058394452

VASP's OUTCAR for polymorph S67, relaxed in r2SCAN+D4
  FREE ENERGIE OF THE ION-ELECTRON SYSTEM (eV)
  ---------------------------------------------------
  free  energy   TOTEN  =      -412.45227314 eV
  energy  without entropy=     -412.45227314  energy(sigma->0) =     -412.45227314
  Edisp (eV):   -1.42368
  in kB      -2.47900    -1.44487    -1.45868    -0.01736     0.04332     0.04686
  external pressure =       -1.79 kB  Pullay stress =        0.00 kB
 VOLUME and BASIS-vectors are now :
 -----------------------------------------------------------------------------
  energy-cutoff  :      600.00
  volume of cell :      920.37
      direct lattice vectors                 reciprocal lattice vectors
     6.093281781  0.010425729 -0.005633860     0.164207925 -0.051615224  0.004797661
     2.752886394  8.758125601  0.001428155    -0.000212311  0.114249385 -0.018200663
     0.360141058  2.749758112 17.256608321     0.000053627 -0.000026306  0.057951887
  length of vectors
     6.093293305  9.180585471 17.478026261     0.172195794  0.115690238  0.057951918

VASP's OUTCAR for polymorph S52, relaxed in r2SCAN+D3(BJ)
  FREE ENERGIE OF THE ION-ELECTRON SYSTEM (eV)
  ---------------------------------------------------
  free  energy   TOTEN  =      -413.55028524 eV
  energy  without entropy=     -413.55028524  energy(sigma->0) =     -413.55028524
 Edisp (eV)   -2.56003
  in kB      -1.53799    -1.51661    -1.43282    -0.02080     0.02249    -0.04285
  external pressure =       -1.50 kB  Pullay stress =        0.00 kB
 VOLUME and BASIS-vectors are now :
 -----------------------------------------------------------------------------
  energy-cutoff  :      600.00
  volume of cell :      890.70
      direct lattice vectors                 reciprocal lattice vectors
     5.941806918  0.003042975 -0.001319058     0.168330304 -0.056175395  0.011542293
     2.918515801  8.746972913  0.007797895    -0.000064182  0.114369209 -0.025270589
     0.088627224  3.788224337 17.144457561     0.000012980 -0.000056341  0.058340270
  length of vectors
     5.941807844  9.221026539 17.558215270     0.177831355  0.117127805  0.058340299

VASP's OUTCAR for polymorph S52, relaxed in r2SCAN+D4
  FREE ENERGIE OF THE ION-ELECTRON SYSTEM (eV)
  ---------------------------------------------------
  free  energy   TOTEN  =      -412.46268642 eV
  energy  without entropy=     -412.46268642  energy(sigma->0) =     -412.46268642
  Edisp (eV):   -1.43979
  in kB      -1.75233    -1.71665    -1.65062     0.00747     0.02102    -0.02122
  external pressure =       -1.71 kB  Pullay stress =        0.00 kB
 VOLUME and BASIS-vectors are now :
 -----------------------------------------------------------------------------
  energy-cutoff  :      600.00
  volume of cell :      905.78
      direct lattice vectors                 reciprocal lattice vectors
     5.973168899  0.004969490 -0.001803372     0.167465361 -0.055990066  0.011446350
     2.936733654  8.784474320  0.003680914    -0.000102305  0.113881896 -0.025035027
     0.088929925  3.796412191 17.269145099     0.000017510 -0.000030121  0.057913278
  length of vectors
     5.973171238  9.262365096 17.681742745     0.176947883  0.116601241  0.057913288

VASP's OUTCAR for polymorph S23, relaxed in r2SCAN+D3(BJ)
  FREE ENERGIE OF THE ION-ELECTRON SYSTEM (eV)
  ---------------------------------------------------
  free  energy   TOTEN  =      -413.56595610 eV
  energy  without entropy=     -413.56595610  energy(sigma->0) =     -413.56595610
 Edisp (eV)   -2.55229
  in kB      -2.03235    -1.94024    -1.88985     0.01658    -0.05513     0.05037
  external pressure =       -1.95 kB  Pullay stress =        0.00 kB
 VOLUME and BASIS-vectors are now :
 -----------------------------------------------------------------------------
  energy-cutoff  :      600.00
  volume of cell :      892.73
      direct lattice vectors                 reciprocal lattice vectors
     5.938669390  0.009479670  0.022247555     0.168258972  0.055144082  0.010915634
    -2.884920557  8.803418503 -0.003908418    -0.000267954  0.113514708  0.023157969
     0.033870223 -3.481174290 17.064258056    -0.000219429 -0.000045895  0.058593093
  length of vectors
     5.938718628  9.264068180 17.415757941     0.177400965  0.115853150  0.058593522

VASP's OUTCAR for polymorph S23, relaxed in r2SCAN+D4
  FREE ENERGIE OF THE ION-ELECTRON SYSTEM (eV)
  ---------------------------------------------------
  free  energy   TOTEN  =      -412.47991477 eV
  energy  without entropy=     -412.47991477  energy(sigma->0) =     -412.47991477
  Edisp (eV):   -1.43830
  in kB      -1.57520    -1.48450    -1.50966    -0.01133    -0.00586     0.02795
  external pressure =       -1.52 kB  Pullay stress =        0.00 kB
 VOLUME and BASIS-vectors are now :
 -----------------------------------------------------------------------------
  energy-cutoff  :      600.00
  volume of cell :      908.79
      direct lattice vectors                 reciprocal lattice vectors
     5.977165315 -0.001127777 -0.003049704     0.167319698  0.055247727  0.011538298
    -2.919427021  8.839769297  0.008708600     0.000033064  0.113113411  0.022973574
    -0.032624227 -3.492979308 17.198189736     0.000029654 -0.000047480  0.058136068
  length of vectors
     5.977166200  9.309385114 17.549350387     0.176582346  0.115422831  0.058136095

VASP's OUTCAR for polymorph S103, relaxed in r2SCAN+D3(BJ)
  FREE ENERGIE OF THE ION-ELECTRON SYSTEM (eV)
  ---------------------------------------------------
  free  energy   TOTEN  =      -413.46630243 eV
  energy  without entropy=     -413.46630243  energy(sigma->0) =     -413.46630243
 Edisp (eV)   -2.53006
  in kB      -1.62530    -1.47480    -1.47571    -0.03924     0.08112     0.02327
  external pressure =       -1.53 kB  Pullay stress =        0.00 kB
 VOLUME and BASIS-vectors are now :
 -----------------------------------------------------------------------------
  energy-cutoff  :      600.00
  volume of cell :      900.01
      direct lattice vectors                 reciprocal lattice vectors
     5.968024629 -0.000969029  0.000308731     0.167549907 -0.056562356  0.010424983
     2.973007951  8.805895404 -0.004317932     0.000019603  0.113542601 -0.022569032
     0.083591012  3.403513316 17.122816300    -0.000003016  0.000029652  0.058395728
  length of vectors
     5.968024715  9.294223409 17.457998980     0.177146695  0.115763914  0.058395736
